# Thermal expansion and heat capacity: Co12PbO19, polymorph S7

The nominal charges in Co12PbO19 are Co +3, Pb +2 and O -2.

Thermal expansion and heat capacity of polymorph S7, from harmonic phonons in the learned potential
| At 300 K | Value | Error bar | The bar covers |
| --- | --- | --- | --- |
| Volume expansion, first order (10⁻⁶/K) | 20.8 | ±2.2 | supercell, mesh and strain; the two theories |
| Volume expansion, quasi-harmonic over volume (10⁻⁶/K) | 23.0 | ±2.4 | the two theories; the fit's range |
| Grüneisen parameter, αBV/Cv | 1.23 | ±0.13 | supercell, mesh and strain; the two theories |
| Cp (J/(K mol of atoms)) | 17.47 | ±0.03 | supercell, mesh and strain; the expansion's bar |
| Vibrational entropy (J/(K mol of atoms)) | 14.72 | ±0.01 | supercell, mesh and strain |
| Static bulk modulus (GPa) | 181.2 | ±0.7 | supercell, mesh and strain |
| Bulk modulus, quasi-harmonic over volume (GPa) | 170.7 | ±4.7 | the fit's range |
| Cp (J/(g K)) | 0.459 | ±0.001 | supercell, mesh and strain; the expansion's bar |
| Debye temperature of the hot limit, from the mean square frequency (K) | 872 | not calculated | nothing |

Linear expansion of S7 at 300 K, to first order (10⁻⁶/K)
| Run | Along a | Along b | Along c | Least principal value | Middle | Greatest |
| --- | --- | --- | --- | --- | --- | --- |
| Main | 5.1 | 5.1 | 10.5 | 5.1 | 5.1 | 10.6 |
| Repeated with other settings | 5.2 | 5.2 | 10.2 | 5.2 | 5.2 | 10.3 |

Against temperature
| T (K) | Volume expansion, first order (10⁻⁶/K) | Volume expansion, quasi-harmonic over volume (10⁻⁶/K) | Cp, first order (J/(g K)) | Bulk modulus, quasi-harmonic over volume (GPa) |
| --- | --- | --- | --- | --- |
| 100 | 6.2 | 6.6 | 0.131 | 177.2 |
| 200 | 14.7 | 15.9 | 0.327 | 174.3 |
| 300 | 20.8 | 23.0 | 0.459 | 170.7 |
| 400 | 24.3 | 27.6 | 0.533 | 166.8 |
| 600 | 27.5 | 33.4 | 0.604 | 158.4 |
| 900 | 29.2 | 39.9 | 0.646 | 145.2 |

Sources of the error bar on the first-order volume expansion of S7, added in quadrature
| Source | Arithmetic | Change (10⁻⁶/K) |
| --- | --- | --- |
| supercell, mesh and strain | 20.70 − 20.83 | −0.13 |
| the two theories | 23.03 − 20.83 | 2.20 |

Limits and warnings
No bar covers anharmonicity beyond the quasi-harmonic level or the functional's error.
The potential has no spins, so magnetic order, its heat capacity and its coupling to the lattice are left out.
For Pb in S7 51% of the rms force isn't harmonic at 600 K, so that element's motion is rough from there.
No separate long-range electric term is added to the phonons, so the splitting of longitudinal from transverse optical modes is missing at Γ and rough near it.
Values above room temperature assume that the phase survives. The electrons' heat capacity is left out.

Wall time and hardware
The relaxation and the phonons at rest, under strain and at each volume, with their tests, in the learned potential, for S7 (64 atoms in the cell): 617 s on one H100 and 20 CPU cores, both shared with up to five other calculations.


The route over volume fits a parabola to the phonons' free energy and entropy. On the same volumes, other polynomials give:
| T (K) | Fit | Volume expansion (10⁻⁶/K) | Bulk modulus (GPa) |
| --- | --- | --- | --- |
| 300 | Parabola, as above | 23.0 | 170.7 |
| 300 | Cubic | 20.6 | 177.0 |
| 300 | Quartic | 20.4 | 175.7 |
So these quasi-harmonic values hang on the fit's order, which no bar covers. The higher orders also follow the noise more, so they
  don't replace the parabola's.